# Thermal expansion and heat capacity: SrMnAg2I8, polymorph S15

The nominal charges in SrMnAg2I8 are Sr +2, Mn +4, Ag +1 and I -1.

Thermal expansion and heat capacity of polymorph S15, from harmonic phonons in the learned potential
| At 300 K | Value | Error bar | The bar covers |
| --- | --- | --- | --- |
| Volume expansion, first order (10⁻⁶/K) | 88.1 | ±6.6 | supercell, mesh and strain; the overall force ratio to DFT |
| Grüneisen parameter, αBV/Cv | 1.32 | ±0.07 | supercell, mesh and strain; the overall force ratio to DFT |
| Cp (J/(K mol of atoms)) | 25.48 | ±0.17 | supercell, mesh and strain; the expansion's bar |
| Vibrational entropy (J/(K mol of atoms)) | 52.93 | ±0.32 | supercell, mesh and strain; the overall force ratio to DFT |
| Static bulk modulus (GPa) | 17.2 | ±0.4 | supercell, mesh and strain; the overall force ratio to DFT |
| Cp (J/(g K)) | 0.223 | ±0.002 | supercell, mesh and strain; the expansion's bar |
| Debye temperature of the hot limit, from the mean square frequency (K) | 169 | not calculated | nothing |

Linear expansion of S15 at 300 K, to first order (10⁻⁶/K)
| Run | Along a | Along b | Along c | Least principal value | Middle | Greatest |
| --- | --- | --- | --- | --- | --- | --- |
| Main | 20.6 | 45.8 | 24.7 | 7.1 | 32.6 | 48.4 |
| Repeated with other settings | 22.1 | 44.2 | 24.3 | 3.9 | 26.2 | 53.9 |

Against temperature
| T (K) | Volume expansion, first order (10⁻⁶/K) | Volume expansion, quasi-harmonic over volume (10⁻⁶/K) | Cp, first order (J/(g K)) | Bulk modulus, quasi-harmonic over volume (GPa) |
| --- | --- | --- | --- | --- |
| 100 | 80.9 | none | 0.193 | none |
| 200 | 86.9 | none | 0.216 | none |
| 300 | 88.1 | none | 0.223 | none |
| 400 | 88.5 | none | 0.227 | none |
| 600 | 88.8 | none | 0.234 | none |

Sources of the error bar on the first-order volume expansion of S15, added in quadrature
| Source | Arithmetic | Change (10⁻⁶/K) |
| --- | --- | --- |
| supercell, mesh and strain | 83.99 − 88.09 | −4.10 |
| the overall force ratio to DFT | 88.09 × (0.98²/1.02 − 1) | −5.15 |

Limits and warnings
No bar covers anharmonicity beyond the quasi-harmonic level or the functional's error. The test against DFT enters only as overall ratios of the forces in a fixed cell, and strains nothing, so the potential's error can be far over these bars, most of all in the bulk modulus.
For S15 the route over volume gave too little to compare with, so the expansion's bar lacks the two theories' difference, which may be its largest part.
For these phonons DFT's structure of S15 was relaxed afresh in the learned potential, which changed it by −1.6% in volume and up to 0.33 Å in an atom's place. The phonons are those of the result, which can differ from the search's structure too.
With the force constants interpolated between the supercell's own wave vectors, S15 has imaginary modes down to 0.32i THz, which are left out of any sum that meets them. At q = (−2/11, −1/11, 1/11) in the conventional cell's reciprocal axes, interpolation gives 0.32i THz, and a supercell that holds that wave vector gives 0.34 THz. So that mode is an artefact of the interpolation. False softness tends to overstate the atoms' thermal motion, and makes other values that hang on the lowest modes less sure.
The potential has no spins, so magnetic order, its heat capacity and its coupling to the lattice are left out.
In S15 52% of the rms force at 300 K isn't harmonic, so its values at that temperature and above are rough.
For Ag in S15 43% of the rms force isn't harmonic at 100 K, so that element's motion is rough from there.
No separate long-range electric term is added to the phonons, so the splitting of longitudinal from transverse optical modes is missing at Γ and rough near it.
Values above room temperature assume that the phase survives.

Wall time and hardware
The relaxation and the phonons at rest, under strain and at each volume, with their tests, in the learned potential, for S15 (48 atoms in the cell): 13 s on one H100 and 20 CPU cores, both shared with up to five other calculations.
